# Charges and bonding: Li20Zr2Ti, polymorph F3

Calculated with VASP (r²SCAN+rVV10 and r²SCAN).

Li20Zr2Ti is treated as an alloy, with no charges.

Charges and bonding of Li20Zr2Ti in polymorph F3
Orderings: F3-1 (P1), 46 atoms, standing for 97% of the weight at 300 K; F3-4 (P1), 46 atoms, standing for 3% of the weight at 300 K
Each share includes any other orderings that were assigned to it
Method: Bader basins of the density in r²SCAN with rVV10, by critic2
Means are weighted over the orderings

Bader charges (e) and basin volumes (Å³), as each element's mean (± is the change with lighter settings, and at least 0.01)
Li: +0.82 ± 0.01, volume 5.1, sites from +0.81 to +0.83
Zr: -0.81 ± 0.04, volume 35.7, sites from -1.16 to +0.18
Ti: +0.38 ± 0.07, volume 16.2, sites from -0.84 to +0.40
Away from the nuclei: 0.656 electrons per atom

Hirshfeld charges (e), as each element's mean
Li 0.00, Zr -0.02, Ti 0.00

Least density on the line between neighbours (e/Å³), as a mean, with their mean distance and the ELF there
Zr–Zr: 0.19 at 3.07 Å, ELF 0.20
Zr–Ti: 0.19 at 3.00 Å, ELF 0.23
Ti–Ti: 0.17 at 3.05 Å, ELF 0.31
Li–Zr: 0.07 at 3.29 Å, ELF 0.08
Li–Li: 0.05 at 3.07 Å, ELF 0.11
Li–Ti: 0.07 at 3.18 Å, ELF 0.08, only in F3-4 (P1)

Range of the smooth density's electrostatic energy at the nuclei, among each element's sites (eV; not core levels: no exchange, correlation or one-centre terms)
F3-1 (P1): Li 0.54, Zr 0.12, Ti 0.01
F3-4 (P1): Li 0.55, Zr 0.35, Ti 0.01

Wall time and hardware
Rough PBE steps, only to start the orbitals (for the charges; the 2 starts that it took to settle the electrons), in VASP at 600 eV, 46 atoms of F3-1 (P1), 34 k-points, 140 bands: 2394 s on 16 CPU cores (AMD EPYC)
r²SCAN+rVV10, self-consistent (for the charges; the 2 passes that it took to settle the electrons), in VASP at 600 eV, 46 atoms of F3-1 (P1), 34 k-points, 140 bands: 9503 s on 16 CPU cores (AMD EPYC)
r²SCAN+rVV10, ELF of converged orbitals (for the charges), in VASP at 600 eV, 46 atoms of F3-1 (P1), 34 k-points, 140 bands: 23 s on 16 CPU cores (AMD EPYC)
Rough PBE steps, only to start the orbitals (for the charges' error bars; the 2 starts that it took to settle the electrons), in VASP at 500 eV, 46 atoms of F3-1 (P1), 18 k-points, 138 bands: 674 s on 16 CPU cores (AMD EPYC)
r²SCAN, self-consistent (for the charges' error bars; the 2 passes that it took to settle the electrons), in VASP at 500 eV, 46 atoms of F3-1 (P1), 18 k-points, 138 bands: 3318 s on 16 CPU cores (AMD EPYC)
Rough PBE steps, only to start the orbitals (for the charges; the 2 starts that it took to settle the electrons), in VASP at 600 eV, 46 atoms of F3-4 (P1), 34 k-points, 140 bands: 3939 s on 16 CPU cores (AMD EPYC)
r²SCAN+rVV10, self-consistent (for the charges; the 2 passes that it took to settle the electrons), in VASP at 600 eV, 46 atoms of F3-4 (P1), 34 k-points, 140 bands: 18148 s on 16 CPU cores (AMD EPYC)
r²SCAN+rVV10, ELF of converged orbitals (for the charges), in VASP at 600 eV, 46 atoms of F3-4 (P1), 34 k-points, 140 bands: 31 s on 16 CPU cores (AMD EPYC)
Rough PBE steps, only to start the orbitals (for the charges' error bars; the 2 starts that it took to settle the electrons), in VASP at 500 eV, 46 atoms of F3-4 (P1), 18 k-points, 138 bands: 1490 s on 16 CPU cores (AMD EPYC)
r²SCAN, self-consistent (for the charges' error bars), in VASP at 500 eV, 46 atoms of F3-4 (P1), 18 k-points, 138 bands: 1193 s on 16 CPU cores (AMD EPYC)
Bader basins in critic2, 46 atoms of F3-1 (P1), grid 54×100×960: 27.4 s with 16 CPU threads (AMD EPYC)
Hirshfeld charges in critic2, 46 atoms of F3-1 (P1), grid 54×100×960: 47.2 s with 16 CPU threads (AMD EPYC)
Bader basins in critic2, 46 atoms of F3-4 (P1), grid 54×100×960: 36.1 s with 16 CPU threads (AMD EPYC)
Hirshfeld charges in critic2, 46 atoms of F3-4 (P1), grid 54×100×960: 72.2 s with 16 CPU threads (AMD EPYC)
